# Carrier masses: Zn3BP3O12, polymorph S13

The nominal charges in Zn3BP3O12 are Zn +2, B +3, P +5 and O -2.

Band edges (VASP, r²SCAN without spin–orbit coupling; interpolated by BoltzTraP2)
| State | Share that it stands for at 300 K | k-points | Valence top (eV) | Conduction bottom (eV) | Gap (eV) | Fit's miss at held-out points (meV) |
| --- | --- | --- | --- | --- | --- | --- |
| S13 | 1.00 | 340 | 2.899 | 7.544 | 4.645 | 0.4 |

Effective masses at 300 K and a net doping of 10¹⁷ per cm³, in mₑ (BoltzTraP2; the conductivity mass is the harmonic mean of three perpendicular axes; k and [u v w], a lattice direction within 8°, refer to the cell that was run, which may be oblique and unlike the conventional one, and directions in round brackets are Cartesian in its frame; ± is the largest change with a tenth of the k-points left out)
| State | Carriers | Edge's character in the run that relaxed the cell | Edge at k | Valleys there, with spin | Band's width (eV) | Conductivity mass | Lightest | Heaviest | Density-of-states mass |
| --- | --- | --- | --- | --- | --- | --- | --- | --- | --- |
| S13 | holes | O p 79%, Zn d 20% | (−0.429, −0.3, 0.133) | 4 | 0.38 | 3.38 ± 0.06 | 1.4 along (0.93, 0.36, 0.03) | 15 along [0 1 2] | 6.9 |
| S13 | electrons | Zn s 48%, O s 38% | (0, 0, 0) | 2 | 2.07 | 0.506 ± 0.001 | 0.49 along [2 2 1] | 0.52 along [2 −1 −1] | 0.50 |

The undoped crystal, with the gap for atoms at rest widened by 3.56 eV, as the dielectric-dependent hybrid of r²SCAN widens it
| State | T (K) | Gap (eV) | N_c (per cm³) | N_v (per cm³) | Carriers of each kind (per cm³) |
| --- | --- | --- | --- | --- | --- |
| S13 | 300 | 8.21 | 8.8×10¹⁸ | 4.6×10²⁰ | 7.2×10⁻⁵⁰ |
| S13 | 600 | 8.21 | 2.6×10¹⁹ | 1.2×10²¹ | 5.8×10⁻¹⁵ |
| S13 | 900 | 8.21 | 4.8×10¹⁹ | 2.0×10²¹ | 0.0032 |

The doped crystal at 300 K with one time between collisions (none for a conductivity mass over 3, and no Hall factor across an axis with such a mass)
| State | Carriers | Hall factor at 10¹⁷, for a field along the lightest, middle and heaviest axes |
| --- | --- | --- |
| S13 | electrons | 1.00, 1.00, 1.00 |

No mobility from the Boltzmann equation
For holes: The holes' conductivity mass is over 3 electron masses, so they would go only about an atomic spacing between collisions, and band transport doesn't describe them.
For electrons: It would need the static permittivity and the elastic constants of this cell from DFT.

Wall time and hardware
VASP, r²SCAN, the density and the bands at 340 k-points, with their fit; 19 atoms; 881 s on 16 CPUs (Intel Xeon @ 2.80GHz)
BoltzTraP2, four fits of the bands with their transport sums; 19 atoms; 22 s on 4 CPUs (AMD EPYC)
BoltzTraP2, one fit with the sums for the Hall factor; 19 atoms; 20 s on 16 CPUs (Intel Xeon)
